# Thermal expansion and heat capacity: Ce2Zn3Te4F6, polymorph S5

The nominal charges in Ce2Zn3Te4F6 are Ce +4, Zn +2, Te -2 and F -1.

Thermal expansion and heat capacity of polymorph S5, from harmonic phonons in the learned potential
| At 300 K | Value | Error bar | The bar covers |
| --- | --- | --- | --- |
| Volume expansion, first order (10⁻⁶/K) | 32.3 | ±1.7 | supercell, mesh and strain; the two theories |
| Volume expansion, quasi-harmonic over volume (10⁻⁶/K) | 33.9 | ±1.6 | the two theories; the fit's range |
| Grüneisen parameter, αBV/Cv | 0.68 | ±0.03 | supercell, mesh and strain; the two theories |
| Cp (J/(K mol of atoms)) | 23.23 | ±0.02 | supercell, mesh and strain; the expansion's bar |
| Vibrational entropy (J/(K mol of atoms)) | 34.35 | ±0.01 | supercell, mesh and strain |
| Static bulk modulus (GPa) | 37.0 | ±0.1 | supercell, mesh and strain |
| Bulk modulus, quasi-harmonic over volume (GPa) | 33.9 | ±0.2 | the fit's range |
| Cp (J/(g K)) | 0.317 | ±0.001 | supercell, mesh and strain; the expansion's bar |
| Debye temperature of the hot limit, from the mean square frequency (K) | 386 | not calculated | nothing |

Linear expansion of S5 at 300 K, to first order (10⁻⁶/K)
| Run | Along a | Along b | Along c | Least principal value | Middle | Greatest |
| --- | --- | --- | --- | --- | --- | --- |
| Main | 10.8 | 13.1 | 5.3 | 4.3 | 8.4 | 19.7 |
| Repeated with other settings | 10.7 | 12.3 | 6.7 | 5.5 | 8.1 | 18.2 |

Against temperature
| T (K) | Volume expansion, first order (10⁻⁶/K) | Volume expansion, quasi-harmonic over volume (10⁻⁶/K) | Cp, first order (J/(g K)) | Bulk modulus, quasi-harmonic over volume (GPa) |
| --- | --- | --- | --- | --- |
| 100 | 20.0 | 19.3 | 0.203 | 35.7 |
| 200 | 29.5 | 29.9 | 0.289 | 34.9 |
| 300 | 32.3 | 33.9 | 0.317 | 33.9 |
| 400 | 33.4 | 36.4 | 0.328 | 33.0 |
| 600 | 34.3 | 40.3 | 0.338 | 31.0 |
| 900 | 34.6 | 46.6 | 0.345 | 27.8 |

Sources of the error bar on the first-order volume expansion of S5, added in quadrature
| Source | Arithmetic | Change (10⁻⁶/K) |
| --- | --- | --- |
| supercell, mesh and strain | 31.85 − 32.33 | −0.48 |
| the two theories | 33.91 − 32.33 | 1.58 |

Limits and warnings
No bar covers anharmonicity beyond the quasi-harmonic level or the functional's error.
The potential has no spins, so magnetic order, its heat capacity and its coupling to the lattice are left out.
In S5 49% of the rms force at 600 K isn't harmonic, so its values at that temperature and above are rough.
No separate long-range electric term is added to the phonons, so the splitting of longitudinal from transverse optical modes is missing at Γ and rough near it.
Values above room temperature assume that the phase survives.

Wall time and hardware
The relaxation and the phonons at rest, under strain and at each volume, with their tests, in the learned potential, for S5 (60 atoms in the cell): 169 s on one H100 and 20 CPU cores, both shared with up to five other calculations.
